# A search under pressure: Na13Li5Cu4Ag2Cl24

DFT here is VASP in r²SCAN+rVV10.

P1 at 15 GPa, as DFT relaxed it:
P-3m1; a 7.033, b 7.033, c 17.188, α 90.0, β 90.0, γ 120.0
Na 6i 0.665 0.832 0.664
Na 1a 0.000 0.000 0.000
Na 6i 0.834 0.668 0.839
Li 3e 0.500 0.500 0.000
Li 2d 0.667 0.333 0.160
Cu 3f 0.500 0.500 0.500
Cu 1b 0.000 0.000 0.500
Ag 2d 0.667 0.333 0.673
Cl 2c 0.000 0.000 0.250
Cl 6i 0.823 0.177 0.078
Cl 6i 0.334 0.167 0.576
Cl 2d 0.667 0.333 0.425
Cl 2d 0.667 0.333 0.926
Cl 6i 0.510 0.490 0.243
Na has 6 Cl at 2.52–2.54 Å; Li has 6 Cl at 2.37–2.40 Å; Cu has 6 Cl at 2.41–2.42 Å; Ag has 6 Cl at 2.59–2.63 Å.

VASP's OSZICAR for P1 at 15 GPa, and the stress from its OUTCAR, to which the script adds a correction for the finite basis (the Pulay stress):
       N       E                     dE             d eps       ncg     rms          rms(c)
DAV:   1    -0.356103262279E+03   -0.35610E+03   -0.11494E+01  5448   0.165E+01    0.714E+00
DAV:   2    -0.355824766214E+03    0.27850E+00   -0.45217E+00  5368   0.150E+01    0.423E+00
DAV:   3    -0.355821788884E+03    0.29773E-02   -0.76820E-01  6136   0.474E+00    0.231E+00
DAV:   4    -0.355815272790E+03    0.65161E-02   -0.91961E-02  5616   0.155E+00    0.103E+00
DAV:   5    -0.355814312016E+03    0.96077E-03   -0.66423E-02  5856   0.155E+00    0.400E-01
DAV:   6    -0.355813884895E+03    0.42712E-03   -0.17595E-02  5712   0.590E-01    0.277E-01
DAV:   7    -0.355813442316E+03    0.44258E-03   -0.27213E-03  6360   0.182E-01    0.206E-01
DAV:   8    -0.355812548855E+03    0.89346E-03   -0.17573E-03  5560   0.215E-01    0.715E-02
DAV:   9    -0.355812391718E+03    0.15714E-03   -0.26423E-04  5224   0.103E-01    0.727E-02
DAV:  10    -0.355812348677E+03    0.43042E-04   -0.23200E-04  5112   0.523E-02    0.396E-02
DAV:  11    -0.355812265717E+03    0.82960E-04   -0.85531E-06  3112   0.581E-02    0.278E-02
DAV:  12    -0.355812223783E+03    0.41934E-04   -0.61946E-05  4608   0.588E-02    0.106E-02
DAV:  13    -0.355812242008E+03   -0.18226E-04   -0.11922E-04  4112   0.288E-02    0.251E-02
DAV:  14    -0.355812242683E+03   -0.67492E-06   -0.52546E-06  2624   0.118E-02
   1 F= -.35581224E+03 E0= -.35581224E+03  d E =-.324040E-28
  in kB     146.52346   146.52346   147.51660     0.00000     0.00000    -0.00000
  external pressure =      146.85 kB  Pullay stress =        0.00 kB

P2 at 15 GPa, as DFT relaxed it:
Cm; a 12.136, b 7.021, c 17.286, α 90.0, β 90.1, γ 90.0
Na 2a 0.832 0.000 0.339
Na 4b 0.585 0.750 0.336
Na 2a 0.168 0.000 0.662
Na 4b 0.416 0.251 0.664
Na 2a 0.000 0.000 0.002
Na 4b 0.417 0.749 0.162
Na 2a 0.167 0.000 0.163
Na 4b 0.583 0.251 0.839
Na 2a 0.834 0.000 0.839
Li 4b 0.750 0.250 0.001
Li 2a 0.500 0.000 0.001
Li 2a 0.667 0.000 0.161
Li 2a 0.500 0.000 0.500
Cu 2a 0.332 0.000 0.838
Cu 4b 0.250 0.751 0.501
Cu 2a 0.000 0.000 0.498
Ag 2a 0.334 0.000 0.326
Ag 2a 0.665 0.000 0.670
Cl 2a 0.001 0.000 0.751
Cl 2a 0.999 0.000 0.250
Cl 4b 0.412 0.237 0.924
Cl 2a 0.175 0.000 0.924
Cl 4b 0.589 0.765 0.079
Cl 2a 0.823 0.000 0.079
Cl 2a 0.168 0.000 0.424
Cl 4b 0.418 0.246 0.424
Cl 2a 0.833 0.000 0.575
Cl 4b 0.581 0.751 0.575
Cl 2a 0.337 0.000 0.576
Cl 2a 0.664 0.000 0.425
Cl 2a 0.333 0.000 0.075
Cl 2a 0.667 0.000 0.926
Cl 4b 0.253 0.762 0.755
Cl 2a 0.491 0.000 0.756
Cl 4b 0.746 0.234 0.244
Cl 2a 0.511 0.000 0.243
Na has 6 Cl at 2.52–2.55 Å; Li has 6 Cl at 2.37–2.40 Å; Cu has 6 Cl at 2.40–2.43 Å; Ag has 6 Cl at 2.58–2.63 Å.

VASP's OSZICAR for P2 at 15 GPa, and the stress from its OUTCAR, to which the script adds a correction for the finite basis (the Pulay stress):
       N       E                     dE             d eps       ncg     rms          rms(c)
DAV:   1    -0.356022456215E+03   -0.35602E+03   -0.10982E+01  9056   0.147E+01    0.648E+00
DAV:   2    -0.355853983198E+03    0.16847E+00   -0.32401E+00  9720   0.129E+01    0.394E+00
DAV:   3    -0.355847033967E+03    0.69492E-02   -0.55763E-01 10752   0.440E+00    0.226E+00
DAV:   4    -0.355843765968E+03    0.32680E-02   -0.91510E-02  9928   0.173E+00    0.107E+00
DAV:   5    -0.355843041696E+03    0.72427E-03   -0.53680E-02 10184   0.138E+00    0.311E-01
DAV:   6    -0.355843159956E+03   -0.11826E-03   -0.14016E-02 10080   0.463E-01    0.242E-01
DAV:   7    -0.355842737587E+03    0.42237E-03   -0.15700E-03 10912   0.178E-01    0.170E-01
DAV:   8    -0.355842175244E+03    0.56234E-03   -0.90137E-04  9856   0.203E-01    0.603E-02
DAV:   9    -0.355842070409E+03    0.10484E-03   -0.21646E-04  7920   0.959E-02    0.535E-02
DAV:  10    -0.355842053592E+03    0.16817E-04   -0.11716E-04  8816   0.450E-02    0.338E-02
DAV:  11    -0.355842020214E+03    0.33378E-04   -0.11164E-05  5248   0.307E-02    0.202E-02
DAV:  12    -0.355841954116E+03    0.66098E-04   -0.98939E-06  5656   0.548E-02    0.697E-03
DAV:  13    -0.355841960606E+03   -0.64905E-05   -0.70394E-05  7512   0.213E-02
   1 F= -.35584196E+03 E0= -.35584196E+03  d E =-.205073E-79
  in kB     146.37056   146.29079   147.34431     0.00000     0.00000    -0.00636
  external pressure =      146.67 kB  Pullay stress =        0.00 kB

P3 at 15 GPa, as DFT relaxed it:
P1; a 7.031, b 9.317, c 12.114, α 89.9, β 89.8, γ 68.0
Na 0.103 0.116 0.817
Na 0.859 0.119 0.061
Na 0.260 0.804 0.645
Na 0.763 0.804 0.145
Na 0.180 0.468 0.228
Na 0.693 0.458 0.223
Na 0.430 0.462 0.978
Na 0.935 0.459 0.480
Na 0.358 0.118 0.563
Na 0.683 0.470 0.730
Na 0.435 0.455 0.477
Na 0.859 0.111 0.558
Na 0.608 0.114 0.312
Li 0.601 0.123 0.811
Li 0.519 0.799 0.899
Li 0.105 0.124 0.313
Li 0.518 0.790 0.393
Li 0.271 0.794 0.148
Cu 0.020 0.809 0.901
Cu 0.371 0.113 0.070
Cu 0.028 0.784 0.392
Cu 0.759 0.790 0.644
Ag 0.187 0.462 0.737
Ag 0.935 0.456 0.979
Cl 0.918 0.955 0.735
Cl 0.091 0.638 0.559
Cl 0.289 0.271 0.903
Cl 0.585 0.642 0.060
Cl 0.205 0.949 0.987
Cl 0.678 0.961 0.971
Cl 0.839 0.650 0.815
Cl 0.350 0.648 0.819
Cl 0.102 0.644 0.061
Cl 0.758 0.284 0.890
Cl 0.420 0.956 0.232
Cl 0.266 0.284 0.392
Cl 0.355 0.636 0.310
Cl 0.841 0.637 0.315
Cl 0.517 0.287 0.145
Cl 0.040 0.276 0.150
Cl 0.781 0.283 0.391
Cl 0.958 0.954 0.234
Cl 0.595 0.636 0.556
Cl 0.450 0.956 0.737
Cl 0.018 0.286 0.647
Cl 0.529 0.284 0.650
Cl 0.692 0.937 0.477
Cl 0.195 0.953 0.466
Na has 6 Cl at 2.50–2.58 Å; Li has 6 Cl at 2.36–2.42 Å; Cu has 6 Cl at 2.39–2.51 Å; Ag has 6 Cl at 2.58–2.64 Å.

VASP's OSZICAR for P3 at 15 GPa, and the stress from its OUTCAR, to which the script adds a correction for the finite basis (the Pulay stress):
       N       E                     dE             d eps       ncg     rms          rms(c)
DAV:   1    -0.355863524961E+03   -0.35586E+03   -0.11878E+01  8944   0.141E+01    0.682E+00
DAV:   2    -0.355613902266E+03    0.24962E+00   -0.32136E+00  8912   0.131E+01    0.388E+00
DAV:   3    -0.355605847034E+03    0.80552E-02   -0.61504E-01 10920   0.464E+00    0.209E+00
DAV:   4    -0.355607529072E+03   -0.16820E-02   -0.77706E-02  9409   0.164E+00    0.924E-01
DAV:   5    -0.355607203706E+03    0.32537E-03   -0.33159E-02 10352   0.112E+00    0.251E-01
DAV:   6    -0.355607110206E+03    0.93500E-04   -0.75680E-03 10257   0.355E-01    0.174E-01
DAV:   7    -0.355606881124E+03    0.22908E-03   -0.70950E-04 10496   0.130E-01    0.128E-01
DAV:   8    -0.355606593403E+03    0.28772E-03   -0.32013E-04  9162   0.113E-01    0.391E-02
DAV:   9    -0.355606425421E+03    0.16798E-03   -0.89163E-05  6672   0.624E-02    0.244E-02
DAV:  10    -0.355606407915E+03    0.17506E-04   -0.40523E-05  6432   0.302E-02    0.129E-02
DAV:  11    -0.355606379219E+03    0.28696E-04   -0.11235E-05  5112   0.303E-02    0.444E-03
DAV:  12    -0.355606369275E+03    0.99436E-05   -0.12199E-05  4664   0.178E-02
   1 F= -.35560637E+03 E0= -.35560637E+03  d E =-.137995E-64
  in kB     146.65508   147.77350   147.36794    -0.10601    -0.17377     0.07394
  external pressure =      147.27 kB  Pullay stress =        0.00 kB

CuCl at 15 GPa, as DFT relaxed it:
Pnma; a 9.452, b 3.351, c 3.463, α 90.0, β 90.0, γ 90.0
Cu 4c 0.403 0.750 0.387
Cl 4c 0.363 0.250 0.860
Cu has 6 Cl at 2.37–2.52 Å.

VASP's OSZICAR for CuCl at 15 GPa, and the stress from its OUTCAR, to which the script adds a correction for the finite basis (the Pulay stress):
       N       E                     dE             d eps       ncg     rms          rms(c)
DAV:   1    -0.686477933236E+02   -0.68648E+02   -0.50411E+00  5320   0.241E+01    0.875E+00
DAV:   2    -0.681417423601E+02    0.50605E+00   -0.52990E+00  4600   0.353E+01    0.469E+00
DAV:   3    -0.680255952050E+02    0.11615E+00   -0.56328E-01  5088   0.105E+01    0.114E+00
DAV:   4    -0.680294629030E+02   -0.38677E-02   -0.22026E-02  5032   0.868E-01    0.646E-01
DAV:   5    -0.680293175982E+02    0.14530E-03   -0.44391E-03  5896   0.773E-01    0.108E-01
DAV:   6    -0.680292841407E+02    0.33457E-04   -0.53346E-04  5736   0.315E-01    0.354E-02
DAV:   7    -0.680292786581E+02    0.54826E-05   -0.85556E-05  5256   0.623E-02    0.183E-02
DAV:   8    -0.680292819120E+02   -0.32539E-05   -0.61146E-06  3480   0.234E-02    0.156E-02
DAV:   9    -0.680292810770E+02    0.83506E-06   -0.21561E-06  2712   0.128E-02
   1 F= -.68029281E+02 E0= -.68029281E+02  d E =-.360542E-19
  in kB     141.67626   139.98797   141.05310     0.00000     0.00000     0.00000
  external pressure =      140.91 kB  Pullay stress =        0.00 kB

AgCl at 15 GPa, as DFT relaxed it:
P21/m; a 3.349, b 4.051, c 5.197, α 90.0, β 108.5, γ 90.0
Ag 2e 0.902 0.250 0.804
Cl 2e 0.363 0.750 0.726
Ag has 7 Cl at 2.61–2.87 Å.

VASP's OSZICAR for AgCl at 15 GPa, and the stress from its OUTCAR, to which the script adds a correction for the finite basis (the Pulay stress):
       N       E                     dE             d eps       ncg     rms          rms(c)
DAV:   1    -0.511189445804E+02   -0.51119E+02   -0.11857E+00  8544   0.124E+01    0.146E+00
DAV:   2    -0.510997875386E+02    0.19157E-01   -0.10880E-01  9936   0.625E+00    0.915E-01
DAV:   3    -0.510995611343E+02    0.22640E-03   -0.11956E-02  9304   0.926E-01    0.410E-01
DAV:   4    -0.510993396808E+02    0.22145E-03   -0.19888E-03  8760   0.891E-01    0.108E-01
DAV:   5    -0.510992334867E+02    0.10619E-03   -0.43770E-04 10072   0.377E-01    0.226E-02
DAV:   6    -0.510992395018E+02   -0.60151E-05   -0.41842E-05  8192   0.408E-02    0.197E-02
DAV:   7    -0.510992452014E+02   -0.56995E-05   -0.57915E-06  7696   0.313E-02    0.271E-03
DAV:   8    -0.510992460430E+02   -0.84163E-06   -0.75053E-07  4536   0.787E-03
   1 F= -.51099246E+02 E0= -.51099246E+02  d E =-.511549E-54
  in kB     142.48487   143.30821   143.75777     0.00000     0.00000    -0.13433
  external pressure =      143.18 kB  Pullay stress =        0.00 kB

LiCl at 15 GPa, as DFT relaxed it:
Fm-3m; a 4.690, b 4.690, c 4.690, α 90.0, β 90.0, γ 90.0
Li 4a 0.000 0.000 0.000
Cl 4b 0.500 0.000 0.000
Li has 6 Cl at 2.34 Å.

VASP's OSZICAR for LiCl at 15 GPa, and the stress from its OUTCAR, to which the script adds a correction for the finite basis (the Pulay stress):
       N       E                     dE             d eps       ncg     rms          rms(c)
DAV:   1    -0.137791521243E+02   -0.13779E+02   -0.30260E-01  2272   0.231E+00    0.124E+00
DAV:   2    -0.137755655373E+02    0.35866E-02   -0.16239E-02  3216   0.414E-01    0.786E-01
DAV:   3    -0.137760027976E+02   -0.43726E-03   -0.47233E-03  2768   0.168E-01    0.156E-01
DAV:   4    -0.137761275365E+02   -0.12474E-03   -0.23211E-04  2720   0.425E-02    0.618E-02
DAV:   5    -0.137762262185E+02   -0.98682E-04   -0.11427E-05  2848   0.137E-02    0.530E-03
DAV:   6    -0.137762261030E+02    0.11546E-06   -0.41290E-07  2992   0.285E-03
   1 F= -.13776226E+02 E0= -.13776226E+02  d E =-.140334E-13
  in kB     148.38180   148.38180   148.38180     0.00000    -0.00000    -0.00000
  external pressure =      148.38 kB  Pullay stress =        0.00 kB

NaCl at 15 GPa, as DFT relaxed it:
Fm-3m; a 5.080, b 5.080, c 5.080, α 90.0, β 90.0, γ 90.0
Na 4b 0.500 0.000 0.000
Cl 4a 0.000 0.000 0.000
Na has 6 Cl at 2.54 Å.

VASP's OSZICAR for NaCl at 15 GPa, and the stress from its OUTCAR, to which the script adds a correction for the finite basis (the Pulay stress):
       N       E                     dE             d eps       ncg     rms          rms(c)
DAV:   1    -0.129531685195E+02   -0.12953E+02   -0.31684E-01  2352   0.270E+00    0.805E-01
DAV:   2    -0.129522022314E+02    0.96629E-03   -0.75781E-03  2128   0.618E-01    0.521E-01
DAV:   3    -0.129518552731E+02    0.34696E-03   -0.17712E-03  2544   0.392E-01    0.461E-02
DAV:   4    -0.129517455868E+02    0.10969E-03   -0.17331E-04  2256   0.118E-01    0.268E-02
DAV:   5    -0.129516987916E+02    0.46795E-04   -0.58727E-06  2304   0.135E-02    0.543E-03
DAV:   6    -0.129516943679E+02    0.44237E-05   -0.25583E-07  2304   0.237E-03    0.159E-03
DAV:   7    -0.129516915818E+02    0.27861E-05   -0.24287E-08  1600   0.838E-04    0.130E-03
DAV:   8    -0.129516931059E+02   -0.15242E-05   -0.37898E-09  1072   0.285E-04    0.764E-05
DAV:   9    -0.129516931101E+02   -0.41332E-08   -0.18998E-10  1104   0.723E-05
   1 F= -.12951693E+02 E0= -.12951693E+02  d E =-.503457E-20
  in kB     150.58515   150.58515   150.58515     0.00000    -0.00000     0.00000
  external pressure =      150.59 kB  Pullay stress =        0.00 kB
